# Powder patterns and thermal motion: Ho2Re3H18, polymorph S5

DFT here is VASP in r²SCAN+rVV10.

The nominal charges in Ho2Re3H18 are Ho +3, Re +4 and H -1.

Conventional cell of polymorph S5 at 300 K, from DFT's static cell and the learned potential's expansion by zero-point and thermal motion together
| Space group | a (Å) | b | c | α (°) | β | γ |
| --- | --- | --- | --- | --- | --- | --- |
| P1 | 4.749 | 8.547 | 9.315 | 74.1 | 88.6 | 74.8 |

Its highest X-ray peaks from 2θ = 3.1° to 70°, simulated for a wavelength of 1.5406 Å and lines 0.12° wide, each given by the reflection that adds the most at its top, and how far the learned potential's own cell would shift that
| h k l | d (Å) | 2θ (°) | Peak's height (highest = 100) | Shift in 2θ (°) |
| --- | --- | --- | --- | --- |
| 1 1 2 | 3.364 | 26.48 | 100 | 0.11 |
| 1 0 −2 | 3.285 | 27.12 | 86 | 0.07 |
| 0 3 0 | 2.642 | 33.90 | 78 | 0.01 |
| −1 2 2 | 2.545 | 35.24 | 93 | 0.08 |
| 2 1 0 | 2.373 | 37.88 | 69 | 0.12 |
| 0 1 4 | 2.328 | 38.65 | 72 | 0.13 |

Mean square displacements in S5 at 300 K, in the learned potential (Å²)
| H | Ho | Re |
| --- | --- | --- |
| 0.0268 | 0.0088 | 0.0045 |

Limits and warnings
Texture, absorption, anomalous scattering and diffuse scattering are left out.
In S5 43% of the rms force at 600 K isn't harmonic, so its values at that temperature and above are rough.
For Ho in S5 45% of the rms force isn't harmonic at 100 K, so that element's motion is rough from there.
No separate long-range electric term is added to the phonons, so the splitting of longitudinal from transverse optical modes is missing at Γ and rough near it.
Ordinary hydrogen gives neutrons a large incoherent background, and the deuteride's strengths would differ.
